# A search for hops corrected by DFT for S1: TiRe6Si2O18

Its self-consistent runs, the preliminary ones and those for corrections included. Energies and band edges depend on the cutoff and k-points, and different programs and functionals share no zero
| Program | Functional | Cutoff (eV) | Cell | Å³/atom | k-points | Energy (eV) | Pressure (GPa) | Largest force (eV/Å) |
| --- | --- | --- | --- | --- | --- | --- | --- | --- |
| VASP | r2scan+rvv10 | 600 | Ti3Re18Si6O53 | 9.640 | 4 | −1539.20475 | −1.253 | 0.8840 |
| VASP | r2scan+rvv10 | 600 | Ti3Re18Si6O53 | 9.640 | 4 | −1539.22282 | −0.650 | 1.0066 |
| VASP | r2scan+rvv10 | 600 | Ti3Re18Si6O53 | 9.640 | 4 | −1539.26711 | −1.014 | 0.5905 |
| VASP | r2scan+rvv10 | 600 | Ti3Re18Si6O53 | 9.640 | 4 | −1539.27268 | −0.876 | 0.5406 |
| VASP | r2scan+rvv10 | 600 | Ti3Re18Si6O53 | 9.640 | 4 | −1539.29466 | −0.894 | 0.0604 |
| VASP | r2scan+rvv10 | 600 | Ti3Re18Si6O53 | 9.640 | 4 | −1538.93571 | −0.484 | 1.0001 |
| VASP | r2scan+rvv10 | 600 | Ti3Re18Si6O53 | 9.640 | 4 | −1538.82365 | −1.019 | 1.6949 |
| VASP | r2scan+rvv10 | 600 | Ti3Re18Si6O53 | 9.640 | 4 | −1539.05595 | −0.659 | 0.2553 |
| VASP | r2scan+rvv10 | 600 | Ti3Re18Si6O53 | 9.640 | 4 | −1538.90312 | −0.586 | 0.6480 |
| VASP | r2scan+rvv10 | 600 | Ti3Re18Si6O53 | 9.640 | 4 | −1538.57165 | −1.077 | 2.4360 |
| VASP | r2scan+rvv10 | 600 | Ti3Re18Si6O53 | 9.640 | 4 | −1538.97641 | −0.624 | 0.1885 |
| VASP | r2scan+rvv10 | 600 | Ti3Re18Si6O53 | 9.640 | 5 | −1536.84034 | 0.291 | 1.4463 |
| VASP | r2scan+rvv10 | 600 | Ti3Re18Si6O53 | 9.640 | 5 | −1536.88368 | 0.038 | 0.6955 |
| VASP | r2scan+rvv10 | 600 | Ti3Re18Si6O53 | 9.640 | 5 | −1536.88470 | −0.075 | 0.4600 |
| VASP | r2scan+rvv10 | 600 | Ti3Re18Si6O53 | 9.640 | 5 | −1536.92582 | 0.085 | 0.5687 |
